# A search for the easiest hydrolysis for F2-1: Cs8Sr2Mn2HgPb3Br24

Its self-consistent runs, the preliminary ones and those for corrections included. Energies and band edges depend on the cutoff and k-points, and different programs and functionals share no zero
| Program | Functional | Cutoff (eV) | Cell | Å³/atom | k-points | Energy (eV) | Pressure (GPa) | Largest force (eV/Å) |
| --- | --- | --- | --- | --- | --- | --- | --- | --- |
| VASP | r2scan+rvv10 (spin) | 500 | Cs14Hg6Br26 | 41.017 | 2 | −1067.75777 |  | 0.0660 |
| VASP | r2scan+rvv10 | 600 | Cs14Hg6Br26 | 38.597 | 2 | −1068.10421 | 0.024 | 0.0049 |
| VASP | r2scan+rvv10 | 600 | Cs14Hg6Br26 | 38.597 | 6 | −1068.10812 | 0.038 | 0.0046 |
| VASP | r2scan+rvv10 (spin) | 500 | Cs6Hg6Br18 | 38.167 | 4 | −720.22051 |  | 0.0595 |
| VASP | r2scan+rvv10 | 600 | Cs6Hg6Br18 | 36.256 | 3 | −720.37319 | 0.025 | 0.0071 |
| VASP | r2scan+rvv10 | 600 | Cs6Hg6Br18 | 36.256 | 9 | −720.43742 | −0.017 | 0.0171 |
| VASP | r2scan+rvv10 (spin) | 500 | Cs2Mn2Br6 | 33.256 | 6 | −179.16561 |  | 0.0202 |
| VASP | r2scan+rvv10 (spin) | 600 | Cs2Mn2Br6 | 32.061 | 4 | −179.17616 | 0.027 | 0.0009 |
| VASP | r2scan+rvv10 (spin) | 500 | Cs2Mn2Br6 | 32.061 | 6 | −179.26619 |  | 0.0137 |
| VASP | r2scan+rvv10 (spin) | 500 | Cs2Mn2Br6 | 32.061 | 6 | −179.19415 |  | 0.0083 |
| VASP | r2scan+rvv10 (spin) | 500 | Cs4Mn4Br12 | 32.061 | 12 | −358.47068 |  | 0.1271 |
| VASP | r2scan+rvv10 (spin) | 500 | Cs2Mn2Br6 | 32.061 | 12 | −179.19605 |  | 0.0068 |
| VASP | r2scan+rvv10 (spin) | 600 | Cs2Mn2Br6 | 32.061 | 12 | −179.28892 | −0.206 | 0.0090 |
| VASP | r2scan+rvv10 (spin) | 500 | Cs4Pb4Br12 | 38.512 | 5 | −513.87940 |  | 0.0308 |
| VASP | r2scan+rvv10 | 600 | Cs4Pb4Br12 | 36.936 | 4 | −513.97778 | 0.017 | 0.0114 |
| VASP | r2scan+rvv10 | 600 | Cs4Pb4Br12 | 36.936 | 14 | −513.96605 | 0.038 | 0.0125 |
| VASP | r2scan+rvv10 (spin) | 500 | Sr8Cs4Br20 | 34.530 | 5 | −598.33726 |  | 0.0322 |
| VASP | r2scan+rvv10 | 600 | Sr8Cs4Br20 | 33.548 | 3 | −598.40547 | 0.010 | 0.0053 |
| VASP | r2scan+rvv10 | 600 | Sr8Cs4Br20 | 33.548 | 10 | −598.41346 | 0.011 | 0.0057 |
| VASP | r2scan+rvv10 | 600 | O1H2 | 650.000 | 1 | −15.06425 | −0.002 | 0.0013 |
| VASP | r2scan+rvv10 | 600 | O1H2 | 650.000 | 1 | −15.06427 | −0.002 | 0.0012 |
| VASP | r2scan+rvv10 | 600 | H1Br1 | 975.000 | 1 | −16.70240 | −0.000 | 0.0005 |
| VASP | r2scan+rvv10 (spin) | 500 | Cs12Hg4Br20 | 41.649 | 3 | −827.74237 |  | 0.0558 |
| VASP | r2scan+rvv10 | 600 | Cs12Hg4Br20 | 39.653 | 3 | −827.92661 | 0.025 | 0.0140 |
| VASP | r2scan+rvv10 | 600 | Cs12Hg4Br20 | 39.653 | 9 | −827.93116 | 0.035 | 0.0116 |
| VASP | r2scan+rvv10 (spin) | 500 | Cs8Pb2Br12 | 43.592 | 4 | −517.57995 |  | 0.0285 |
| VASP | r2scan+rvv10 | 600 | Cs8Pb2Br12 | 41.867 | 2 | −517.64589 | 0.032 | 0.0144 |
| VASP | r2scan+rvv10 | 600 | Cs8Pb2Br12 | 41.867 | 6 | −517.65095 | 0.034 | 0.0139 |
| VASP | r2scan+rvv10 (spin) | 500 | H4O8Mn4 | 8.475 | 15 | −151.80879 |  | 0.1073 |
| VASP | r2scan+rvv10 (spin) | 600 | H4O8Mn4 | 8.395 | 15 | −151.87555 | −0.057 | 0.0218 |
| VASP | r2scan+rvv10 (spin) | 600 | H4O8Mn4 | 8.395 | 64 | −151.87566 | −0.062 | 0.0228 |
| VASP | r2scan+rvv10 (spin) | 500 | H4O8Mn4 | 8.395 | 26 | −151.88794 |  | 0.2037 |
| VASP | r2scan+rvv10 (spin) | 500 | H4O8Mn4 | 8.395 | 26 | −151.82260 |  | 0.0434 |
| VASP | r2scan+rvv10 (spin) | 500 | H4O8Mn4 | 8.395 | 26 | −152.07689 |  | 0.2802 |
| VASP | r2scan+rvv10 (spin) | 500 | H8O16Mn8 | 8.395 | 19 | −304.15581 |  | 0.3482 |
| VASP | r2scan+rvv10 (spin) | 500 | H4O8Mn4 | 8.395 | 28 | −151.82282 |  | 0.0428 |
| VASP | r2scan+rvv10 (spin) | 600 | H4O8Mn4 | 8.319 | 10 | −152.15765 | −0.094 | 0.0392 |
| VASP | r2scan+rvv10 (spin) | 600 | H8O16Mn8 | 8.313 | 10 | −304.31229 | 0.128 | 0.0066 |
| VASP | r2scan+rvv10 (spin) | 500 | Cs8Hg4Br16 | 41.567 | 5 | −653.85237 |  | 0.0666 |
| VASP | r2scan+rvv10 | 600 | Cs8Hg4Br16 | 39.213 | 3 | −653.99998 | 0.031 | 0.0043 |
| VASP | r2scan+rvv10 | 600 | Cs8Hg4Br16 | 39.213 | 10 | −654.00865 | 0.046 | 0.0049 |
| VASP | r2scan+rvv10 (spin) | 500 | Cs8Sr2Br12 | 44.286 | 4 | −453.36096 |  | 0.0200 |
| VASP | r2scan+rvv10 | 600 | Cs8Sr2Br12 | 42.388 | 2 | −453.43474 | 0.004 | 0.0052 |
| VASP | r2scan+rvv10 | 600 | Cs8Sr2Br12 | 42.388 | 6 | −453.43987 | 0.007 | 0.0053 |
